# Optical properties: Rb3Er2Cl3O12, polymorph S2

The nominal charges in Rb3Er2Cl3O12 are Rb +1, Er +3, Cl +5 and O -2.

Optical properties of Rb3Er2Cl3O12 in polymorph S2
Structure: S2 (P1), 40 atoms
4f electrons kept in the core: Er
Spins: parallel, as relaxed; U − J: none
Method: independent electrons in r²SCAN+rVV10, shifted by 1.51 eV to HSE06's gap
Left out: excitons, local fields (not in the ±; a field response has them), transitions that need a phonon, spin–orbit coupling in the spectrum, bands over 27 eV up, transitions within an open shell
Not converged: absorption just above the edge, and so its onset and a film's efficiency
HSE06 on one mesh only, with no error bar: S2 (P1), 2×2×1
No result: spin–orbit coupling
Not in the ±: HSE06's gap may not have fully settled


VASP, diagonal of the static dielectric tensor before the shift (principal values and birefringence use the whole tensor)
     E(ev)        X           Y           Z
    0.000000    2.936553    2.793356    3.209317
mean from a separate sum over the same dipoles, which the values below use: 2.77

VASP, HSE06's levels at the band edges (eV)
 spin component 2
 k-point     2 :       0.5000    0.0000    0.0000
  band No.  band energies     occupation
    129       0.0595      1.00000
    130       0.1525      1.00000
    131       1.8673      0.00000
    132       1.9030      0.00000
 spin component 2
 k-point     1 :       0.0000    0.0000    0.0000
  band No.  band energies     occupation
    129      -0.0275      1.00000
    130       0.0233      1.00000
    131       1.7912      0.00000
    132       1.8803      0.00000

Direct transitions in r²SCAN+rVV10, with oscillator strengths f along x, y, z
lowest: 0.205 eV at (0.5, 0, 0) in spin 2, (O p 89%) → (O p 97%), f = 0.0000, 0.0002, 0.0000
no single one among the 20 lowest at each point (from at most the 11 highest filled bands to at most the 7 lowest empty ones) has f ≥ 0.05

First and highest prominent peaks of the mean ε₂ below 12 eV
3.68 eV: 0.26, Cl p → O p 55% and O p → O p 26%
9.26 eV: 3.10, O p → O p 49% and O p → Er d 13%
11.10 eV: 3.38, O p → O p 20% and O p → Er d 17%

Gap within each spin, in r²SCAN and in HSE06, both at 500 eV on a 2×2×1 mesh plus the band edges' points, with no rVV10 (eV)
spin 1: 3.89, 5.28
spin 2: 0.12, 1.64

Highest prominent peak of the loss function below 25 eV
14.4 eV: 0.60
at the end of that range it is higher, 1.45, so that peak isn't the main loss
the last 2 eV aren't reliable (no local fields, and the bands are running out)

Colour of daylight after 10 µm (CIELAB)
after the shift: L* 3, a* 27, b* -11
with no shift: L* 0, a* 1, b* 0

Values (± is the change between k-meshes, and at least the last digit; the spectrum's two meshes share their count along a₃)
Gap in r²SCAN+rVV10 (eV): 0.13
Gap in HSE06 (eV): 1.64
Least direct gap after the shift (eV): 1.71
Mean electronic permittivity after the shift: 2.49 ± 0.01
Most that the missing bands could add to it, by the sum rule: 0.20
Mean permittivity with no shift: 2.77
Mean index at 1064 nm: 1.587 ± 0.001
Birefringence at 1064 nm without local fields: 0.132 ± 0.001
Energy at which absorption first reaches 1 per µm (eV): 3.39 ± 0.01
Absorption 0.5 eV above the least direct gap (1/µm): 0.7 ± 0.1
Ideal solar efficiency of a 500 nm film (%): 10.1 ± 0.1
Solar limit of a perfect absorber with the same gap (%): 30.1 ± 0.1



Wall time and hardware
r²SCAN+rVV10, self-consistent (for the spectrum), in VASP at 600 eV, 40 atoms of S2 (P1), 10 k-points, 195 bands: 1249 s on 60 CPU cores (AMD EPYC)
r²SCAN+rVV10, self-consistent (for the spectrum), in VASP at 600 eV, 40 atoms of S2 (P1), 10 k-points, 185 bands: 201 s on 60 CPU cores (AMD EPYC)
r²SCAN+rVV10, dielectric function at the held density (for the spectrum), in VASP at 600 eV, 40 atoms of S2 (P1), 5 k-points, 390 bands: 494 s on 60 CPU cores (AMD EPYC)
r²SCAN+rVV10, dielectric function at the held density (for the spectrum), in VASP at 600 eV, 40 atoms of S2 (P1), 10 k-points, 420 bands: 1205 s on 60 CPU cores (AMD EPYC)
r²SCAN+rVV10, dipoles at single k-points at the held density (for the spectrum), in VASP at 600 eV, 40 atoms of S2 (P1), 2 k-points, 240 bands: 324 s on 60 CPU cores (AMD EPYC)
r²SCAN, self-consistent (for HSE06's gap; the 2 passes that it took to settle the electrons), in VASP at 500 eV, 40 atoms of S2 (P1), 4 k-points, 182 bands: 1171 s on 16 CPU cores (Intel(R) Xeon(R) Processor)
r²SCAN, continued with the band edges' points (for HSE06's gap), in VASP at 500 eV, 40 atoms of S2 (P1), 4 k-points, 182 bands: 210 s on 16 CPU cores (Intel(R) Xeon(R) Processor)
HSE06, self-consistent from converged r²SCAN orbitals (for HSE06's gap), in VASP at 500 eV, 40 atoms of S2 (P1), 4 k-points, 156 bands: 1063 s on 16 CPU cores (Intel(R) Xeon(R) Processor)

Further known sources of error: the limited number of empty bands; the electrons' incomplete convergence.
